# Searches of neighbouring compositions: LiScAlPbBr9

DFT here is VASP in r²SCAN+rVV10. “The potential” is a learned interatomic potential.

Li3ScBr6, as DFT relaxed it:
C2; a 6.693, b 11.513, c 6.690, α 90.0, β 109.6, γ 90.0
Li 2a 0.500 0.170 0.000
Li 2a 0.500 0.833 0.000
Li 2b 0.500 0.338 0.500
Sc 2a 0.500 0.502 0.000
Br 4c 0.245 0.165 0.239
Br 4c 0.238 0.838 0.247
Br 4c 0.755 0.998 0.238
Li has 6 Br at 2.68–2.81 Å; Sc has 6 Br at 2.65 Å.

The relaxation of Li3ScBr6 on the coarser k-mesh, printed by the script:
step   energy/eV  volume/Å³  force/(eV/Å)  pressure/GPa  cycles
   1  -122.41975     239.84        0.0884          0.56      10
   2   -122.4215    244.669        0.0837         0.119      10
   3  -122.42577     242.81        0.0098         0.021      11

VASP's OSZICAR for Li3ScBr6, on the final 4×4×4 k-mesh:
       N       E                     dE             d eps       ncg     rms          rms(c)
DAV:   1    -0.122521202777E+03   -0.12252E+03   -0.16651E+00  3384   0.124E+01    0.237E+00
DAV:   2    -0.122420062035E+03    0.10114E+00   -0.16126E-01  3856   0.513E+00    0.127E+00
DAV:   3    -0.122425982975E+03   -0.59209E-02   -0.32982E-02  3664   0.103E+00    0.756E-01
DAV:   4    -0.122427150128E+03   -0.11672E-02   -0.50516E-03  3808   0.923E-01    0.105E-01
DAV:   5    -0.122426576352E+03    0.57378E-03   -0.12984E-03  3904   0.503E-01    0.271E-02
DAV:   6    -0.122426514438E+03    0.61915E-04   -0.14902E-04  3824   0.119E-01    0.906E-03
DAV:   7    -0.122426510640E+03    0.37978E-05   -0.97785E-06  3192   0.335E-02    0.388E-03
DAV:   8    -0.122426510867E+03   -0.22681E-06   -0.26474E-06  2008   0.165E-02
   1 F= -.12242651E+03 E0= -.12242651E+03  d E =-.141686E-48

LiPb2Br5, as DFT relaxed it:
C2/c; a 16.563, b 6.984, c 7.796, α 90.0, β 95.8, γ 90.0
Li 4d 0.250 0.750 0.000
Pb 8f 0.394 0.269 0.935
Br 8f 0.408 0.127 0.569
Br 8f 0.278 0.573 0.687
Br 4e 0.000 0.075 0.750
Li has 6 Br at 2.70–2.81 Å; Pb has 8 Br at 2.95–3.42 Å.

The relaxation of LiPb2Br5 on the coarser k-mesh, printed by the script:
step   energy/eV  volume/Å³  force/(eV/Å)  pressure/GPa  cycles
   1  -380.73214    437.861        0.0856         1.072       8
   2  -380.75907    446.676        0.0842          0.38      13
   3  -380.77285    448.578        0.0169         0.046      10

VASP's OSZICAR for LiPb2Br5, on the final 4×3×3 k-mesh:
       N       E                     dE             d eps       ncg     rms          rms(c)
DAV:   1    -0.380860527535E+03   -0.38086E+03   -0.28327E+00  4640   0.109E+01    0.238E+00
DAV:   2    -0.380791132055E+03    0.69395E-01   -0.24814E-01  5464   0.291E+00    0.138E+00
DAV:   3    -0.380774512331E+03    0.16620E-01   -0.18897E-01  5328   0.185E+00    0.376E-01
DAV:   4    -0.380771035789E+03    0.34765E-02   -0.15603E-02  5120   0.641E-01    0.273E-01
DAV:   5    -0.380769646575E+03    0.13892E-02   -0.46590E-03  5120   0.473E-01    0.774E-02
DAV:   6    -0.380769523334E+03    0.12324E-03   -0.76927E-04  5520   0.120E-01    0.246E-02
DAV:   7    -0.380769502349E+03    0.20985E-04   -0.97717E-05  5632   0.909E-02    0.887E-03
DAV:   8    -0.380769501714E+03    0.63489E-06   -0.12593E-05  3216   0.149E-02
   1 F= -.38076950E+03 E0= -.38076950E+03  d E =-.578900E-11

ScAl3Br12, as DFT relaxed it:
P-1; a 6.391, b 11.596, c 13.019, α 106.5, β 90.1, γ 106.0
Sc 2i 0.205 0.911 0.455
Al 2i 0.545 0.589 0.795
Al 2i 0.709 0.918 0.959
Al 2i 0.037 0.574 0.286
Br 2i 0.751 0.715 0.973
Br 2i 0.373 0.889 0.059
Br 2i 0.199 0.542 0.886
Br 2i 0.501 0.792 0.781
Br 2i 0.881 0.619 0.696
Br 2i 0.055 0.968 0.869
Br 2i 0.247 0.695 0.464
Br 2i 0.861 0.881 0.565
Br 2i 0.691 0.527 0.377
Br 2i 0.987 0.774 0.268
Br 2i 0.372 0.604 0.186
Br 2i 0.564 0.967 0.359
Sc has 6 Br at 2.63–2.64 Å; Al has 6 Br at 2.50–2.51 Å.

The relaxation of ScAl3Br12 on the coarser k-mesh, printed by the script:
step   energy/eV  volume/Å³  force/(eV/Å)  pressure/GPa  cycles
   1  -426.18542    870.879        0.1638         0.932      10
   2   -426.2018    888.398        0.1589         0.555      10
   3   -426.2313    886.187        0.0045         0.021       9

VASP's OSZICAR for ScAl3Br12, on the final 4×2×2 k-mesh:
       N       E                     dE             d eps       ncg     rms          rms(c)
DAV:   1    -0.426456407289E+03   -0.42646E+03   -0.55243E+00  4824   0.103E+01    0.306E+00
DAV:   2    -0.426282049215E+03    0.17436E+00   -0.63359E-01  5752   0.514E+00    0.230E+00
DAV:   3    -0.426282409740E+03   -0.36052E-03   -0.13450E-01  5592   0.115E+00    0.185E+00
DAV:   4    -0.426285395881E+03   -0.29861E-02   -0.34371E-02  6304   0.806E-01    0.226E-01
DAV:   5    -0.426283835451E+03    0.15604E-02   -0.11901E-02  5544   0.587E-01    0.233E-01
DAV:   6    -0.426283679652E+03    0.15580E-03   -0.16062E-03  5424   0.133E-01    0.195E-01
DAV:   7    -0.426283421053E+03    0.25860E-03   -0.24968E-04  5640   0.110E-01    0.410E-02
DAV:   8    -0.426283409518E+03    0.11534E-04   -0.15315E-04  4752   0.325E-02    0.166E-02
DAV:   9    -0.426283416443E+03   -0.69250E-05   -0.99295E-06  2632   0.183E-02
   1 F= -.42628342E+03 E0= -.42628342E+03  d E =-.623519E-17

AlPb2Br7, as DFT relaxed it:
P-1; a 7.000, b 9.763, c 10.355, α 72.0, β 79.3, γ 83.8
Al 2i 0.730 0.780 0.419
Pb 2i 0.804 0.464 0.872
Pb 2i 0.564 0.906 0.820
Br 2i 0.361 0.827 0.106
Br 2i 0.205 0.439 0.620
Br 2i 0.400 0.833 0.471
Br 2i 0.407 0.622 0.841
Br 2i 0.881 0.703 0.970
Br 2i 0.882 0.782 0.601
Br 2i 0.848 0.967 0.227
Al has 4 Br at 2.28–2.33 Å; Pb has 7 Br at 2.93–3.50 Å.

The relaxation of AlPb2Br7 on the coarser k-mesh, printed by the script:
step   energy/eV  volume/Å³  force/(eV/Å)  pressure/GPa  cycles
   1  -441.26881    650.568        0.1999         0.764      10
   2  -441.27054    663.647        0.2176         0.491      11
   3  -441.30003    663.058        0.0498         -0.08      10
   4  -441.30542    658.302        0.0217         0.004       9
   5  -441.30644    660.352        0.0048         0.004      11

VASP's OSZICAR for AlPb2Br7, on the final 4×3×3 k-mesh:
       N       E                     dE             d eps       ncg     rms          rms(c)
DAV:   1    -0.441383476486E+03   -0.44138E+03   -0.31548E+00  5040   0.107E+01    0.207E+00
DAV:   2    -0.441326602856E+03    0.56874E-01   -0.36941E-01  6904   0.346E+00    0.163E+00
DAV:   3    -0.441307844793E+03    0.18758E-01   -0.15267E-01  6240   0.159E+00    0.575E-01
DAV:   4    -0.441308125606E+03   -0.28081E-03   -0.40728E-02  6248   0.748E-01    0.513E-01
DAV:   5    -0.441308405622E+03   -0.28002E-03   -0.37867E-03  5760   0.353E-01    0.151E-01
DAV:   6    -0.441308286130E+03    0.11949E-03   -0.55581E-04  6456   0.190E-01    0.978E-02
DAV:   7    -0.441308305685E+03   -0.19556E-04   -0.86766E-05  6432   0.481E-02    0.513E-02
DAV:   8    -0.441308321151E+03   -0.15466E-04   -0.23753E-06  3024   0.159E-02    0.173E-02
DAV:   9    -0.441308330572E+03   -0.94210E-05   -0.39905E-06  2656   0.169E-02    0.316E-03
DAV:  10    -0.441308330122E+03    0.45057E-06   -0.31398E-06  2584   0.166E-02
   1 F= -.44130833E+03 E0= -.44130833E+03  d E =-.276322E-41

AlBr3, as DFT relaxed it:
C2/m; a 6.329, b 10.957, c 6.544, α 90.0, β 108.2, γ 90.0
Al 4g 0.500 0.333 0.000
Br 4i 0.219 0.000 0.233
Br 8j 0.249 0.177 0.770
Al has 6 Br at 2.50 Å.

The relaxation of AlBr3 on the coarser k-mesh, printed by the script:
step   energy/eV  volume/Å³  force/(eV/Å)  pressure/GPa  cycles
   1  -101.70436    227.678        0.0432        -0.844      10
   2  -101.72201    223.145        0.0426          -0.6      10
   3  -101.73638    215.376        0.0068        -0.054      10
   4  -101.73674    215.507        0.0036         0.015       8

VASP's OSZICAR for AlBr3, on the final 5×5×4 k-mesh:
       N       E                     dE             d eps       ncg     rms          rms(c)
DAV:   1    -0.101777571130E+03   -0.10178E+03   -0.12363E+00  2672   0.642E+00    0.168E+00
DAV:   2    -0.101739798156E+03    0.37773E-01   -0.97469E-02  3136   0.142E+00    0.131E+00
DAV:   3    -0.101738130816E+03    0.16673E-02   -0.43994E-02  3176   0.845E-01    0.860E-01
DAV:   4    -0.101738535481E+03   -0.40467E-03   -0.55895E-03  3176   0.369E-01    0.791E-02
DAV:   5    -0.101738261193E+03    0.27429E-03   -0.70641E-04  3088   0.144E-01    0.235E-02
DAV:   6    -0.101738294894E+03   -0.33702E-04   -0.11053E-04  3480   0.452E-02    0.676E-02
DAV:   7    -0.101738279887E+03    0.15008E-04   -0.77551E-06  2992   0.118E-02    0.319E-02
DAV:   8    -0.101738278153E+03    0.17337E-05   -0.66463E-07  2080   0.403E-03
   1 F= -.10173828E+03 E0= -.10173828E+03  d E =-.648085E-19

Al2PbBr8, as DFT relaxed it:
Pc; a 7.374, b 7.240, c 14.117, α 90.0, β 91.0, γ 90.0
Al 2a 0.824 0.050 0.421
Al 2a 0.329 0.448 0.222
Pb 2a 0.881 0.199 0.165
Br 2a 0.345 0.601 0.360
Br 2a 0.279 0.133 0.245
Br 2a 0.595 0.007 0.528
Br 2a 0.091 0.033 0.998
Br 2a 0.836 0.353 0.370
Br 2a 0.581 0.490 0.126
Br 2a 0.088 0.553 0.126
Br 2a 0.785 0.134 0.789
Al has 4 Br at 2.25–2.34 Å; Pb has 7 Br at 3.04–3.20 Å.

The relaxation of Al2PbBr8 on the coarser k-mesh, printed by the script:
step   energy/eV  volume/Å³  force/(eV/Å)  pressure/GPa  cycles
   1  -373.48892     813.65        0.1611        -0.702      10
   2  -373.54037    797.467        0.1556         -0.59       9
   3  -373.59542    777.523        0.1106        -0.402       9
   4  -373.62664    745.305        0.0205         0.096       9
   5  -373.63027    753.489         0.013         0.026       9

VASP's OSZICAR for Al2PbBr8, on the final 3×3×2 k-mesh:
       N       E                     dE             d eps       ncg     rms          rms(c)
DAV:   1    -0.373693915514E+03   -0.37369E+03   -0.33554E+00  1740   0.919E+00    0.266E+00
DAV:   2    -0.373659507460E+03    0.34408E-01   -0.23882E-01  2385   0.211E+00    0.206E+00
DAV:   3    -0.373664062014E+03   -0.45546E-02   -0.18908E-01  2340   0.147E+00    0.545E-01
DAV:   4    -0.373654545770E+03    0.95162E-02   -0.44526E-02  2295   0.657E-01    0.471E-01
DAV:   5    -0.373655246453E+03   -0.70068E-03   -0.38137E-03  2010   0.205E-01    0.252E-01
DAV:   6    -0.373655020099E+03    0.22635E-03   -0.41350E-04  2265   0.107E-01    0.125E-01
DAV:   7    -0.373655088980E+03   -0.68881E-04   -0.72657E-05  2145   0.253E-02    0.281E-02
DAV:   8    -0.373655091909E+03   -0.29290E-05   -0.37918E-06  1215   0.865E-03
   1 F= -.37365509E+03 E0= -.37365509E+03  d E =-.145460E-24

ScBr4, as DFT relaxed it:
C2/m; a 6.693, b 11.543, c 9.439, α 90.0, β 100.5, γ 90.0
Sc 4g 0.500 0.832 0.000
Br 4i 0.396 0.000 0.163
Br 8j 0.364 0.677 0.165
Br 4i 0.161 0.000 0.475
Sc has 6 Br at 2.64–2.65 Å; Br–Br contacts of 2.29 Å.

The relaxation of ScBr4 on the coarser k-mesh, printed by the script:
step   energy/eV  volume/Å³  force/(eV/Å)  pressure/GPa  cycles
   1  -146.77715    376.843        0.0949        -0.141      10
   2  -146.78739    369.332        0.1022        -0.012      13
   3  -146.80358    361.309        0.3263        -0.089      11
   4  -146.80188    358.634        0.1805         0.126      12
   5  -146.81115    359.694        0.0745         0.003      12
   6  -146.81202    358.804        0.0609         0.016      10
   7  -146.81282    358.665        0.0231         0.004      10
   8  -146.81283    358.527         0.003         0.018      10

VASP's OSZICAR for ScBr4, on the final 4×4×3 k-mesh:
       N       E                     dE             d eps       ncg     rms          rms(c)
DAV:   1    -0.147143003260E+03   -0.14714E+03   -0.24639E+00  3128   0.171E+01    0.279E+00
DAV:   2    -0.146802629877E+03    0.34037E+00   -0.59826E-01  3304   0.134E+01    0.475E-01
DAV:   3    -0.146812896021E+03   -0.10266E-01   -0.91997E-02  2816   0.156E+00    0.292E-01
DAV:   4    -0.146813761499E+03   -0.86548E-03   -0.11014E-02  3320   0.105E+00    0.142E-01
DAV:   5    -0.146813307737E+03    0.45376E-03   -0.17014E-03  3104   0.484E-01    0.438E-02
DAV:   6    -0.146813339783E+03   -0.32047E-04   -0.25079E-04  3272   0.112E-01    0.149E-02
DAV:   7    -0.146813359862E+03   -0.20078E-04   -0.34701E-05  2776   0.315E-02    0.424E-03
DAV:   8    -0.146813363168E+03   -0.33060E-05   -0.26435E-06  1616   0.258E-02    0.297E-03
DAV:   9    -0.146813366831E+03   -0.36630E-05   -0.78848E-06  1768   0.294E-02    0.332E-03
DAV:  10    -0.146813366998E+03   -0.16741E-06   -0.12742E-06  1240   0.178E-02
   1 F= -.14681337E+03 E0= -.14681337E+03  d E =-.193430E-17

ScBr2, as DFT relaxed it:
R3m; a 3.652, b 3.652, c 20.320, α 90.0, β 90.0, γ 120.0
Sc 3a 0.000 0.000 0.000
Br 3a 0.333 0.667 0.086
Br 3a 0.000 0.000 0.247
Sc has 6 Br at 2.74 Å.

The relaxation of ScBr2 on the coarser k-mesh, printed by the script:
step  energy/eV  volume/Å³  force/(eV/Å)  pressure/GPa  cycles
   1  -45.01923     84.295        0.2366         0.483      18
   2  -45.02814     82.613        0.2554         0.671      11
   3  -45.04911     78.978        0.2348         0.852      11
   4  -45.05508     76.491        0.0078         0.406      13
   5  -45.05749     78.836          0.05        -0.301      13
   6  -45.05836      78.25        0.0088         0.003      11

VASP's OSZICAR for ScBr2, on the final 7×8×4 k-mesh:
       N       E                     dE             d eps       ncg     rms          rms(c)
DAV:   1     0.202960690391E+03    0.20296E+03   -0.11747E+04 12952   0.984E+02
DAV:   2    -0.291188434246E+02   -0.23208E+03   -0.21550E+03 19188   0.363E+02
DAV:   3    -0.553847475411E+02   -0.26266E+02   -0.25926E+02 19992   0.131E+02
DAV:   4    -0.558273362895E+02   -0.44259E+00   -0.44101E+00 18144   0.164E+01
DAV:   5    -0.558456235167E+02   -0.18287E-01   -0.18282E-01 19464   0.315E+00
DAV:   6    -0.558458508795E+02   -0.22736E-03   -0.22733E-03 18192   0.373E-01    0.614E+00
DAV:   7    -0.456368555718E+02    0.10209E+02   -0.18091E+00 16800   0.182E+01    0.408E+00
DAV:   8    -0.449706274631E+02    0.66623E+00   -0.27132E+00 19704   0.173E+01    0.233E+00
DAV:   9    -0.450254947480E+02   -0.54867E-01   -0.22435E-01 19672   0.523E+00    0.155E+00
DAV:  10    -0.450454655993E+02   -0.19971E-01   -0.10538E-01 17286   0.242E+00    0.839E-01
DAV:  11    -0.450578355921E+02   -0.12370E-01   -0.34653E-02 19296   0.188E+00    0.545E-01
DAV:  12    -0.450580692049E+02   -0.23361E-03   -0.12520E-02 18032   0.150E+00    0.188E-01
DAV:  13    -0.450586138426E+02   -0.54464E-03   -0.84367E-04 14928   0.222E-01    0.831E-02
DAV:  14    -0.450588228863E+02   -0.20904E-03   -0.47588E-04 16560   0.155E-01    0.354E-02
DAV:  15    -0.450588159448E+02    0.69415E-05   -0.18151E-04 19480   0.127E-01    0.211E-02
DAV:  16    -0.450588187930E+02   -0.28482E-05   -0.20716E-05 17192   0.437E-02    0.913E-03
DAV:  17    -0.450588189013E+02   -0.10833E-06   -0.33671E-06 16488   0.150E-02
   1 F= -.45058819E+02 E0= -.45058819E+02  d E =-.131607E-08  mag=     1.0001

AlBr4, as DFT relaxed it:
P-1; a 6.745, b 7.075, c 7.350, α 90.6, β 93.1, γ 112.2
Al 2i 0.231 0.965 0.911
Br 2i 0.541 0.254 0.991
Br 2i 0.012 0.202 0.870
Br 2i 0.174 0.841 0.620
Br 2i 0.679 0.601 0.541
Al has 5 Br at 2.26–2.64 Å; Br–Br contacts of 2.34 Å.

The relaxation of AlBr4 on the coarser k-mesh, printed by the script:
step   energy/eV  volume/Å³  force/(eV/Å)  pressure/GPa  cycles
   1  -127.18721    396.246        0.0298        -0.505      10
   2  -127.21311    388.363        0.0256        -0.449       9
   3  -127.25905    373.062        0.0211        -0.333      11
   4   -127.2922    360.511         0.032        -0.219      10
   5   -127.3193     349.86        0.0799         -0.14      10
   6  -127.34346    339.699        0.1718        -0.102      10
   7  -127.36014    329.141         0.247        -0.055      10
   8  -127.36983    326.423        0.1359         0.049       9
   9  -127.38081    327.768        0.1339        -0.021       9
  10  -127.37797    331.612        0.2213        -0.051      10
  11  -127.38806    331.016        0.0694        -0.027      10
  12  -127.39051    330.838        0.0933        -0.169       9
  13  -127.39896    331.698        0.1805        -0.227      10
  14  -127.40682    331.355        0.3246        -0.229      10
  15  -127.41439     331.21         0.249         0.127      10
  16   -127.4305    328.417        0.2301        -0.049       9
  17  -127.43227    324.011        0.1109         0.079       9
  18  -127.44366     322.01        0.1025         0.009       9
  19  -127.44339    326.406        0.1407        -0.054      11
  20  -127.44729    326.009         0.125        -0.028       9
  21  -127.44721    323.935        0.0806         0.019       8
  22  -127.44922    324.947        0.0324        -0.011       8
  23  -127.44955    325.062         0.021        -0.025       8
  24  -127.44998    324.653        0.0244         0.011       8
  25  -127.45046    324.119        0.0184         0.021      10

VASP's OSZICAR for AlBr4, on the final 4×4×3 k-mesh:
       N       E                     dE             d eps       ncg     rms          rms(c)
DAV:   1    -0.127462339846E+03   -0.12746E+03   -0.14433E+00  2512   0.642E+00    0.174E+00
DAV:   2    -0.127454089513E+03    0.82503E-02   -0.65391E-02  2944   0.104E+00    0.143E+00
DAV:   3    -0.127454783478E+03   -0.69396E-03   -0.30802E-02  2936   0.648E-01    0.511E-01
DAV:   4    -0.127453953324E+03    0.83015E-03   -0.48861E-03  2896   0.282E-01    0.228E-01
DAV:   5    -0.127453963595E+03   -0.10271E-04   -0.52147E-04  3032   0.932E-02    0.884E-02
DAV:   6    -0.127453966085E+03   -0.24907E-05   -0.50837E-05  3104   0.352E-02    0.576E-02
DAV:   7    -0.127453969905E+03   -0.38194E-05   -0.93560E-06  2744   0.126E-02    0.662E-03
DAV:   8    -0.127453970544E+03   -0.63934E-06   -0.12428E-06  1856   0.537E-03
   1 F= -.12745397E+03 E0= -.12745397E+03  d E =-.217435E-20

Al, as DFT relaxed it:
Fm-3m; a 3.976, b 3.976, c 3.976, α 90.0, β 90.0, γ 90.0
Al 4a 0.000 0.000 0.000
Al has 12 neighbours at 2.81 Å.

The relaxation of Al on the coarser k-mesh, printed by the script:
step  energy/eV  volume/Å³  force/(eV/Å)  pressure/GPa  cycles
   1   -6.65716      15.92             0        -1.198       8
   2   -6.65804     15.712             0         0.043       8

VASP's OSZICAR for Al, on the final 14×14×14 k-mesh:
       N       E                     dE             d eps       ncg     rms          rms(c)
DAV:   1    -0.666797137879E+01   -0.66680E+01   -0.21245E-01  6272   0.112E+00    0.170E+00
DAV:   2    -0.666848074068E+01   -0.50936E-03   -0.32603E-04  5760   0.739E-02    0.112E+00
DAV:   3    -0.666880656668E+01   -0.32583E-03   -0.14007E-04  5920   0.380E-02    0.122E-01
DAV:   4    -0.666878193501E+01    0.24632E-04   -0.93949E-07  3520   0.297E-03    0.248E-02
DAV:   5    -0.666877768362E+01    0.42514E-05   -0.28330E-07  5888   0.126E-03    0.680E-03
DAV:   6    -0.666877616415E+01    0.15195E-05   -0.37363E-09  2768   0.187E-04    0.118E-03
DAV:   7    -0.666877593883E+01    0.22531E-06   -0.19540E-10  2576   0.584E-05
   1 F= -.66687759E+01 E0= -.66677903E+01  d E =-.197132E-02

The lowest states of the two searches for ScAl2PbBr11, in the potential:
group  atoms  Å³/atom  meV/atom
P1        30    33.64       0.0
P1        15    34.05       4.1
P1        15    33.45       6.5
P1        15    33.46       6.5
P1        30    32.85       7.2
P1        30    33.73       7.7
P1        30    33.30       8.1
P1        60    31.89       9.1
P1        60    31.91       9.2
P1        15    33.49       9.4
P1        15    33.62       9.6
P1        30    33.72       9.7

The lowest of them:
P1; a 9.637, b 9.956, c 10.705, α 98.8, β 92.6, γ 95.0
Sc 0.682 0.880 0.040
Sc 0.584 0.856 0.672
Al 0.947 0.382 0.599
Al 0.006 0.636 0.085
Al 0.363 0.093 0.559
Al 0.404 0.200 0.124
Pb 0.185 0.357 0.883
Pb 0.716 0.579 0.397
Br 0.826 0.802 0.594
Br 0.164 0.204 0.109
Br 0.490 0.314 0.969
Br 0.458 0.671 0.497
Br 0.798 0.050 0.209
Br 0.329 0.960 0.721
Br 0.210 0.023 0.394
Br 0.708 0.036 0.861
Br 0.544 0.699 0.841
Br 0.503 0.301 0.317
Br 0.592 0.047 0.517
Br 0.423 0.966 0.086
Br 0.898 0.423 0.005
Br 0.100 0.557 0.713
Br 0.990 0.715 0.293
Br 0.983 0.182 0.676
Br 0.243 0.621 0.058
Br 0.724 0.432 0.638
Br 0.975 0.370 0.389
Br 0.931 0.791 0.959
Br 0.362 0.320 0.640
Br 0.618 0.678 0.160
Sc has 6 Br at 2.44–2.79 Å; Al has 4 Br at 2.23–2.36 Å; Pb has 7 Br at 2.90–3.38 Å.

The lowest states of the two searches for ScAlPb2Br10, in the potential:
group   atoms  Å³/atom  meV/atom
P21        28    31.64       0.0
P-1        28    33.18       1.5
P-1        28    32.66       1.9
P1         56    31.62       2.0
P21212     28    29.69       2.2
P1         56    33.85       2.6
C2         14    29.75       2.7
C2         14    29.74       2.7
P2/c       28    29.74       2.7
C2/c       28    29.74       2.8
P1         56    33.87       3.2
P21        28    30.62       5.9

The lowest of them:
P21; a 7.153, b 11.363, c 10.916, α 90.0, β 93.3, γ 90.0
Sc 2a 0.606 0.659 0.196
Al 2a 0.994 0.747 0.652
Pb 2a 0.123 0.848 0.235
Pb 2a 0.568 0.761 0.859
Br 2a 0.987 0.891 0.504
Br 2a 0.726 0.553 0.995
Br 2a 0.482 0.968 0.695
Br 2a 0.944 0.640 0.301
Br 2a 0.965 0.845 0.836
Br 2a 0.459 0.783 0.371
Br 2a 0.748 0.129 0.330
Br 2a 0.295 0.366 0.899
Br 2a 0.283 0.683 0.060
Br 2a 0.732 0.627 0.633
Sc has 6 Br at 2.57–2.69 Å; Al has 4 Br at 2.28–2.32 Å; Pb has 5 or 7 Br at 2.80–3.33 Å.

The lowest states of the two searches for Sc2AlPbBr11, in the potential:
group  atoms  Å³/atom  meV/atom
P1        15    31.32       0.0
P1        60    31.12       2.1
P1        60    31.13       2.1
P1        30    31.35       2.5
P1        30    31.66       2.6
P1        30    31.38       2.7
P1        60    32.55      10.2
P1        30    31.53      10.8
P1        30    34.38      11.1
P1        60    32.78      11.2
P1        30    32.64      11.4
P1        30    33.05      12.5

The lowest of them:
P1; a 6.720, b 6.768, c 10.501, α 91.0, β 95.8, γ 98.4
Sc 0.599 0.930 0.058
Sc 0.056 0.865 0.879
Al 0.386 0.216 0.395
Pb 0.972 0.681 0.512
Br 0.904 0.008 0.666
Br 0.067 0.297 0.361
Br 0.143 0.558 0.753
Br 0.383 0.893 0.462
Br 0.933 0.157 0.008
Br 0.767 0.792 0.256
Br 0.702 0.651 0.914
Br 0.529 0.262 0.202
Br 0.406 0.091 0.860
Br 0.241 0.732 0.090
Br 0.569 0.418 0.559
Sc has 6 Br at 2.53–2.81 Å; Al has 4 Br at 2.28–2.33 Å; Pb has 6 Br at 2.84–3.20 Å.

The lowest states of the two searches for Sc2Al2PbBr14, in the potential:
group  atoms  Å³/atom  meV/atom
P1        19    31.91       0.0
P1        38    32.19       7.2
P1        38    33.19       7.8
P1        38    33.36       7.8
P1        38    33.08       8.3
P1        38    33.13       8.6
P1        19    32.03      25.7
P1        19    32.00      25.8
P1        19    31.86      26.0
P1        19    31.95      26.1
P1        38    31.67      27.8
P1        19    32.48      27.9

The lowest of them:
P1; a 6.804, b 7.385, c 12.866, α 74.9, β 76.7, γ 89.9
Sc 0.357 0.742 0.272
Sc 0.914 0.671 0.140
Al 0.974 0.480 0.910
Al 0.719 0.021 0.621
Pb 0.251 0.872 0.565
Br 0.989 0.201 0.624
Br 0.187 0.016 0.343
Br 0.881 0.782 0.925
Br 0.426 0.585 0.463
Br 0.088 0.377 0.075
Br 0.633 0.122 0.452
Br 0.565 0.476 0.196
Br 0.813 0.714 0.632
Br 0.253 0.500 0.769
Br 0.009 0.534 0.328
Br 0.258 0.875 0.077
Br 0.436 0.011 0.757
Br 0.708 0.301 0.911
Br 0.708 0.945 0.192
Sc has 6 Br at 2.58–2.73 Å; Al has 4 Br at 2.24–2.36 Å; Pb has 7 Br at 2.89–3.39 Å.

The lowest states of the two searches for AlPb2Br7, in the potential:
group  atoms  Å³/atom  meV/atom
P-1       20    32.53       0.0
P-1       20    32.51       0.0
P21/m     20    32.69       2.5
P21/m     20    32.69       2.5
C2        10    30.14       2.9
P-1       20    32.44       3.2
P2/c      20    30.09       3.3
Cmc21     20    31.65       4.7
P-1       20    31.99       5.0
P-1       20    32.59       5.4
P-1       20    31.70       5.5
P-1       20    31.91       8.6

The lowest of them:
P-1; a 6.962, b 9.705, c 10.318, α 72.1, β 79.2, γ 83.8
Al 2i 0.729 0.780 0.419
Pb 2i 0.803 0.465 0.874
Pb 2i 0.561 0.905 0.823
Br 2i 0.360 0.829 0.104
Br 2i 0.203 0.439 0.623
Br 2i 0.400 0.831 0.470
Br 2i 0.407 0.622 0.842
Br 2i 0.881 0.703 0.969
Br 2i 0.880 0.781 0.601
Br 2i 0.848 0.968 0.228
Al has 4 Br at 2.27–2.32 Å; Pb has 7 Br at 2.88–3.48 Å.

The lowest states of the two searches for LiAl3PbBr12, in the potential:
group  atoms  Å³/atom  meV/atom
P1        17    33.20       0.0
P1        34    32.14       0.3
P1        17    32.90       0.8
P1        17    33.03       0.9
P1        17    31.93       0.9
P1        17    35.40       1.2
P1        17    31.52       1.5
P1        34    31.96       1.8
P1        34    32.05       2.1
P1        34    31.69       2.2
P1        34    32.43       2.5
P1        34    32.13       2.9

The lowest of them:
P1; a 6.870, b 7.466, c 11.995, α 73.4, β 81.1, γ 73.8
Li 0.551 0.965 0.986
Al 0.511 0.248 0.732
Al 0.953 0.968 0.397
Al 0.537 0.495 0.086
Pb 0.474 0.558 0.418
Br 0.094 0.734 0.555
Br 0.364 0.208 0.581
Br 0.352 0.722 0.945
Br 0.319 0.405 0.248
Br 0.739 0.224 0.037
Br 0.188 0.935 0.241
Br 0.269 0.262 0.886
Br 0.616 0.530 0.658
Br 0.649 0.927 0.368
Br 0.900 0.266 0.433
Br 0.738 0.656 0.141
Br 0.779 0.989 0.790
Li has 5 Br at 2.61–2.84 Å; Al has 4 Br at 2.28–2.33 Å; Pb has 8 Br at 3.00–3.51 Å.

The lowest states of the two searches for LiAl2PbBr9, in the potential:
group  atoms  Å³/atom  meV/atom
P-1       26    32.36       0.0
P-1       26    32.02       1.6
P1        26    31.59       4.4
P-1       26    32.15       4.4
P1        52    32.05       5.5
P1        26    31.34       5.8
P1        26    32.11       6.0
P-1       26    33.14       6.2
P-1       26    32.33       6.5
P-1       26    31.14       7.1
P-1       26    33.07       7.5
P1        52    32.69       7.9

The lowest of them:
P1; a 7.582, b 9.834, c 12.284, α 72.4, β 85.3, γ 74.6
Li 0.009 0.724 0.372
Li 0.140 0.296 0.612
Al 0.144 0.664 0.651
Al 0.470 0.038 0.776
Al 0.005 0.355 0.333
Al 0.679 0.982 0.208
Pb 0.278 0.313 0.997
Pb 0.869 0.706 0.987
Br 0.618 0.233 0.160
Br 0.690 0.880 0.402
Br 0.976 0.888 0.151
Br 0.915 0.227 0.509
Br 0.218 0.470 0.363
Br 0.759 0.536 0.239
Br 0.529 0.786 0.824
Br 0.172 0.132 0.833
Br 0.460 0.140 0.581
Br 0.018 0.835 0.748
Br 0.234 0.793 0.476
Br 0.931 0.549 0.621
Br 0.471 0.911 0.126
Br 0.249 0.579 0.046
Br 0.130 0.185 0.237
Br 0.677 0.108 0.859
Br 0.389 0.484 0.746
Br 0.898 0.441 0.938
Li has 4 Br at 2.55–2.70 Å; Al has 4 Br at 2.29–2.34 Å; Pb has 6 Br at 2.80–3.33 Å.

The lowest states of the two searches for LiPb2Br5, in the potential:
group    atoms  Å³/atom  meV/atom
C2/c        16    27.37       0.0
C2/c        16    27.37       0.0
C2/m         8    27.08       3.8
C2/m         8    27.09       3.8
P21         32    27.62       5.1
Cm          16    27.12      11.0
P212121     32    28.19      12.4
Cm          24    27.54      14.6
P1          32    28.08      15.8
P1          32    28.01      16.1
P1          32    28.01      16.8
P1          32    28.15      17.6

The lowest of them:
C2/c; a 16.429, b 6.924, c 7.738, α 90.0, β 95.8, γ 90.0
Li 4d 0.250 0.750 0.000
Pb 8f 0.394 0.267 0.939
Br 8f 0.408 0.127 0.570
Br 8f 0.277 0.573 0.687
Br 4e 0.000 0.074 0.750
Li has 6 Br at 2.68–2.79 Å; Pb has 8 Br at 2.92–3.39 Å.

The lowest states of the two searches for Li3ScBr6, in the potential:
group  atoms  Å³/atom  meV/atom
C2        10    23.98       0.0
C2        10    23.99       0.0
C2        20    23.93       0.8
C2        20    23.93       0.8
C2/m      10    23.92       1.2
C2/m      10    23.93       1.2
P1        20    24.00       1.6
P1        20    23.96       2.0
P1        20    23.99       2.5
P31c      20    24.01       2.8
R3        10    24.02       2.9
P-1       20    23.81       3.8

The lowest of them:
C2; a 6.664, b 11.472, c 6.659, α 90.0, β 109.5, γ 90.0
Li 2a 0.500 0.170 0.000
Li 2a 0.500 0.831 0.000
Li 2b 0.500 0.340 0.500
Sc 2a 0.500 0.502 0.000
Br 4c 0.245 0.165 0.238
Br 4c 0.237 0.838 0.247
Br 4c 0.754 0.997 0.238
Li has 6 Br at 2.66–2.83 Å; Sc has 6 Br at 2.63–2.64 Å.

The lowest states of the two searches for ScAl3Br12, in the potential:
group  atoms  Å³/atom  meV/atom
P-1       32    27.21       0.0
P-1       32    27.21       0.0
P-1       32    27.27       0.1
P-1       32    27.28       0.1
P-1       32    27.29       0.1
P-1       32    27.31       0.3
P-1       32    27.23       0.5
P-1       32    27.27       0.6
P-1       32    27.27       0.6
P-1       32    27.24       0.7
P-1       32    27.25       0.7
P-1       32    27.25       0.7

The lowest of them:
P-1; a 6.353, b 11.550, c 12.924, α 106.6, β 90.1, γ 105.9
Sc 2i 0.295 0.089 0.546
Al 2i 0.955 0.410 0.205
Al 2i 0.791 0.082 0.041
Al 2i 0.463 0.427 0.714
Br 2i 0.035 0.284 0.026
Br 2i 0.483 0.110 0.940
Br 2i 0.656 0.457 0.114
Br 2i 0.710 0.208 0.219
Br 2i 0.262 0.381 0.304
Br 2i 0.088 0.033 0.131
Br 2i 0.552 0.306 0.535
Br 2i 0.978 0.118 0.435
Br 2i 0.164 0.473 0.623
Br 2i 0.215 0.227 0.733
Br 2i 0.770 0.398 0.814
Br 2i 0.599 0.033 0.642
Sc has 6 Br at 2.61–2.63 Å; Al has 6 Br at 2.48–2.49 Å.

The lowest states of the two searches for ScBr3, in the potential:
group  atoms  Å³/atom  meV/atom
R-3        8    29.65       0.0
R-3        8    29.67       0.0
P-31c     16    29.66       0.0
P-31c     16    29.64       0.0
P-1       24    29.75       0.6
P1        24    29.76       0.8
P312      24    29.70       0.8
P312      24    29.70       0.8
P-1       16    29.80       0.9
P1        24    29.83       1.2
Cmc21     16    29.81       1.2
C2        24    29.81       1.6

The lowest of them:
R-3; a 6.636, b 6.636, c 18.662, α 90.0, β 90.0, γ 120.0
Sc 6c 0.667 0.333 0.167
Br 18f 0.684 0.018 0.085
Sc has 6 Br at 2.64 Å.

The lowest states of the two searches for AlBr3, in the potential:
group  atoms  Å³/atom  meV/atom
R-3        8    26.31       0.0
R-3        8    26.31       0.0
P-31c     16    26.33       0.0
P-31c     16    26.34       0.0
P-1       16    26.41       0.5
P-1       16    26.42       0.5
P-1       32    26.40       0.7
Cmc21     16    26.44       0.9
C2        16    26.44       0.9
P312      24    26.42       1.0
P312      24    26.42       1.0
C2/m       8    26.49       1.0

The lowest of them:
R-3; a 6.285, b 6.285, c 18.459, α 90.0, β 90.0, γ 120.0
Al 6c 0.333 0.667 0.000
Br 18f 0.000 0.646 0.077
Al has 6 Br at 2.48 Å.
